# The study of a defect for S1: PoPtO3

Its self-consistent runs, the preliminary ones and those for corrections included. Energies and band edges depend on the cutoff and k-points, and different programs and functionals share no zero. A gap that is reported also takes in k-points off these meshes. More runs aren't shown, and the results use them
| Program | Functional | Cutoff (eV) | Cell | Å³/atom | k-points | Energy (eV) | Band edges on its mesh (eV) | Pressure (GPa) | Largest force (eV/Å) |
| --- | --- | --- | --- | --- | --- | --- | --- | --- | --- |
| Our DFT code | r2scan+rvv10 | 500 | Pt4Po4O12 | 14.373 | 12 | −124547.83575 | 12.5474 13.9265 | −0.483 | 0.0583 |
| VASP | r2scan+rvv10 | 420 | Bi2 | 36.734 | 85 | −116.42882 |  | −0.655 | 0.0733 |
| VASP | r2scan+rvv10 | 420 | Pt1 | 15.293 | 120 | −51.34876 |  | −1.161 | 0.0000 |
| Our DFT code | r2scan+rvv10 (spin) | 500 | Pt6O8 | 12.548 | 8 | −79736.52355 |  | −3.067 | 0.0000 |
| Our DFT code | r2scan+rvv10 | 500 | Pt6O8 | 12.393 | 10 | −79736.40026 |  | 0.147 | 0.0000 |
| Our DFT code | r2scan+rvv10 (spin) | 420 | Pt6O8 | 12.393 | 10 | −79736.48803 |  | −0.019 | 0.0000 |
| Our DFT code | r2scan+rvv10 | 420 | Pt6O8 | 12.393 | 10 | −79736.48288 |  | −0.020 | 0.0000 |
| Our DFT code | r2scan+rvv10 (spin) | 420 | Pt6O8 | 12.393 | 16 | −79736.48288 |  | −0.018 | 0.0000 |
| Our DFT code | r2scan+rvv10 (spin) | 420 | Pt6O8 | 12.393 | 20 | −79736.48806 |  | −0.019 | 0.0000 |
| Our DFT code | r2scan+rvv10 | 500 | Pt6O8 | 12.393 | 28 | −79736.49454 |  | 0.049 | 0.0000 |
| Our DFT code | r2scan+rvv10 (spin) | 500 | Bi2Pt4O8 | 12.724 | 14 | −79488.75498 |  | −1.934 | 0.0594 |
| Our DFT code | r2scan+rvv10 | 500 | Bi2Pt4O8 | 12.588 | 21 | −79488.70221 |  | −0.052 | 0.0265 |
| Our DFT code | r2scan+rvv10 (spin) | 420 | Bi2Pt4O8 | 12.588 | 21 | −79488.65260 |  | −0.039 | 0.0269 |
| Our DFT code | r2scan+rvv10 | 420 | Bi2Pt4O8 | 12.588 | 21 | −79488.65260 |  | −0.036 | 0.0263 |
| Our DFT code | r2scan+rvv10 (spin) | 420 | Bi2Pt4O8 | 12.588 | 63 | −79488.65260 |  | −0.039 | 0.0269 |
| Our DFT code | r2scan+rvv10 (spin) | 420 | Bi2Pt4O8 | 12.588 | 39 | −79488.65260 |  | −0.039 | 0.0269 |
| Our DFT code | r2scan+rvv10 | 500 | Bi2Pt4O8 | 12.588 | 87 | −79488.74633 |  | 0.074 | 0.0289 |

Its other runs
| Program | Run | Functional | Cutoff or basis | Atoms | k-mesh | Charge | Energy (eV) | Levels round the gap (eV) |
| --- | --- | --- | --- | --- | --- | --- | --- | --- |
| VASP | supercell | pbesol | 300 eV | 80 | one point |  | −480.02140 | 6.235 6.250 7.863 7.993 |
| VASP | supercell | pbesol | 300 eV | 80 | one point | -1 | −474.77029 | 6.216 6.327 7.846 7.950 |
| VASP | supercell | pbesol | 300 eV | 80 | one point | +1 | −487.37178 | 6.075 6.176 6.281 7.830 |
| VASP | supercell | pbesol | 300 eV | 80 | one point | +1 | −487.37176 | 6.074 6.173 6.284 7.828 |
| VASP | supercell | pbesol | 300 eV | 80 | one point | +1 | −487.36861 | 6.075 6.173 6.284 7.828 |
| VASP | supercell | pbesol | 300 eV | 80 | one point |  | −481.09529 | 6.189 6.270 7.837 7.948; 6.111 6.203 6.324 7.846 |
| VASP | supercell | pbesol | 300 eV | 80 | one point |  | −481.09611 | 6.187 6.271 7.836 7.946; 6.110 6.201 6.326 7.845 |
| VASP | supercell | r2scan+rvv10 | 420 eV | 80 | one point |  | −2110.67772 | 5.747 5.874 7.840 7.954 |
| VASP | supercell | r2scan+rvv10 | 420 eV | 80 | one point | -1 | −2104.22998 | 5.730 5.942 7.818 7.905 |
| VASP | supercell | r2scan+rvv10 | 420 eV | 80 | one point | +1 | −2116.07604 | 5.651 5.681 5.917 7.798 |
| VASP | supercell | r2scan+rvv10 | 420 eV | 80 | one point |  | −2110.18550 | 5.695 5.879 7.807 7.902; 5.694 5.716 5.974 7.816 |
| VASP | supercell distorted for a carrier | pbesol | 300 eV | 80 | one point | -1 | −474.59296 | 6.266 6.524 7.846 7.948 |
| VASP | supercell distorted for a carrier | pbesol | 300 eV | 80 | one point | -1 | −474.47654 | 6.412 6.634 7.852 7.946 |
| VASP | supercell distorted for a carrier | pbesol | 300 eV | 80 | one point | -1 | −474.48561 | 6.271 6.587 7.855 7.944 |
| VASP | supercell distorted for a carrier | r2scan+rvv10 | 420 eV | 80 | one point | -1 | −2103.89479 | 6.050 6.252 7.827 7.891 |
| VASP | supercell distorted for a carrier | r2scan+rvv10 | 420 eV | 80 | one point | -1 | −2103.94109 | 5.893 6.167 7.825 7.894 |
| VASP | supercell | pbesol | 300 eV | 80 | one point | -1 | −474.76936 | 6.217 6.326 7.848 7.951 |
| VASP | supercell | pbesol | 300 eV | 80 | one point | -1 | −474.76970 | 6.217 6.327 7.847 7.951 |
